# Local structure and the atoms' vibrations: Ga2Sb5F21, polymorph S7

The nominal charges in Ga2Sb5F21 are Ga +3, Sb +3 and F -1.

Local structure and the atoms' vibrations of polymorph S7: near contacts, from the learned potential's harmonic phonons
| Pair | Contacts in the primitive cell | Mean length (Å) | Static variance (Å²) | Thermal σ² at 20 K (Å²) | At 300 K | Range of lengths (Å) | Range of σ² at 300 K |
| --- | --- | --- | --- | --- | --- | --- | --- |
| Ga–F | 12 | 1.883 | 0.0010 | 0.0025 | 0.0036 | 1.822 to 1.936 | 0.0027 to 0.0045 |
| Sb–F | 19 | 2.024 | 0.0149 | 0.0025 | 0.0042 | 1.882 to 2.237 | 0.0018 to 0.0089 |

The atoms' vibrations in S7, where β is the reduced partition function ratio for a nominal isotope one unit heavier than the element's mean mass
| Element | Kinetic energy at 300 K (meV) | Mean force constant (N/m) | 1000 ln β per mass unit at 300 K | At 600 K |
| --- | --- | --- | --- | --- |
| F | 46.88 | 133 | 15.66 | 4.17 |
| Ga | 45.22 | 380 | 3.52 | 0.92 |
| Sb | 42.12 | 350 | 1.05 | 0.28 |

Limits and warnings
The motion is harmonic, so the peaks are symmetric. These values have no error bar of their own.
With the force constants interpolated between the supercell's own wave vectors, S7 has imaginary modes down to 0.44i THz, which are left out of any sum that meets them. At q = (−1/9, −1/6, −1/18) in the conventional cell's reciprocal axes, interpolation gives 0.42i THz, and a supercell that holds that wave vector gives 0.38 THz. So that mode is an artefact of the interpolation. False softness tends to overstate the atoms' thermal motion, and makes other values that hang on the lowest modes less sure.
In S7 45% of the rms force at 600 K isn't harmonic, so its values at that temperature and above are rough.
No separate long-range electric term is added to the phonons, so the splitting of longitudinal from transverse optical modes is missing at Γ and rough near it.

Wall time and hardware
The phonons, the pair distributions and the neutron spectra together, in the learned potential, for S7 (28 atoms in the cell): 34 s on one H100 and 20 CPU cores, both shared with up to five other calculations.
